# More states and competing phases in DFT: NaZn2AsSe

DFT here is VASP in r²SCAN+rVV10.

S5, as DFT relaxed it:
Cm; a 7.092, b 4.095, c 21.752, α 90.0, β 90.0, γ 90.0
Na 2a 0.665 0.000 0.056
Na 2a 0.664 0.000 0.389
Na 2a 0.664 0.000 0.722
Zn 2a 0.998 0.000 0.161
Zn 2a 0.331 0.000 0.258
Zn 2a 0.998 0.000 0.495
Zn 2a 0.331 0.000 0.592
Zn 2a 0.998 0.000 0.853
Zn 2a 0.332 0.000 0.950
As 2a 0.332 0.000 0.145
As 2a 0.331 0.000 0.478
As 2a 0.998 0.000 0.966
Se 2a 0.998 0.000 0.303
Se 2a 0.998 0.000 0.636
Se 2a 0.331 0.000 0.808
Na has 6 As/Se at 3.01–3.07 Å; Zn has 3 or 4 As/Se at 2.39–2.56 Å.

The relaxation of S5 on the coarser k-mesh, printed by the script:
step   energy/eV  volume/Å³  force/(eV/Å)  pressure/GPa  cycles
   1  -156.33444    319.282        0.1139        -0.553      13
   2  -156.33496    312.932        0.1266         0.265      16
   3  -156.34269    315.879         0.016         0.103      14

VASP's OSZICAR for S5, on the final 7×7×1 k-mesh:
       N       E                     dE             d eps       ncg     rms          rms(c)
DAV:   1    -0.156549787388E+03   -0.15655E+03   -0.34328E+00  4664   0.188E+01    0.198E+00
DAV:   2    -0.156449585955E+03    0.10020E+00   -0.65875E-01  4656   0.137E+01    0.787E-01
DAV:   3    -0.156438696073E+03    0.10890E-01   -0.78894E-02  5048   0.648E+00    0.294E-01
DAV:   4    -0.156439621161E+03   -0.92509E-03   -0.30719E-02  5264   0.323E+00    0.139E-01
DAV:   5    -0.156439482752E+03    0.13841E-03   -0.37987E-03  4992   0.933E-01    0.861E-02
DAV:   6    -0.156438965975E+03    0.51678E-03   -0.12282E-03  5088   0.483E-01    0.322E-02
DAV:   7    -0.156438807626E+03    0.15835E-03   -0.34603E-04  4824   0.289E-01    0.196E-02
DAV:   8    -0.156438739837E+03    0.67790E-04   -0.63409E-05  4600   0.112E-01    0.736E-03
DAV:   9    -0.156438699834E+03    0.40003E-04   -0.11367E-05  3240   0.778E-02    0.287E-03
DAV:  10    -0.156438694724E+03    0.51096E-05   -0.11783E-05  2976   0.473E-02    0.192E-03
DAV:  11    -0.156438694126E+03    0.59797E-06   -0.26549E-06  2184   0.304E-02
   1 F= -.15643869E+03 E0= -.15643869E+03  d E =-.441647E-12

S6, as DFT relaxed it:
Cm; a 16.053, b 4.144, c 20.171, α 90.0, β 110.0, γ 90.0
Na 2a 0.170 0.000 0.915
Na 2a 0.834 0.000 0.080
Na 2a 0.835 0.000 0.585
Na 2a 0.005 0.500 0.753
Na 2a 0.999 0.500 0.247
Na 2a 0.166 0.000 0.415
Zn 2a 0.387 0.000 0.969
Zn 2a 0.595 0.000 0.038
Zn 2a 0.759 0.500 0.203
Zn 2a 0.247 0.500 0.797
Zn 2a 0.061 0.000 0.634
Zn 2a 0.280 0.000 0.700
Zn 2a 0.430 0.500 0.869
Zn 2a 0.885 0.500 0.477
Zn 2a 0.717 0.000 0.308
Zn 2a 0.923 0.000 0.369
Zn 2a 0.087 0.500 0.532
Zn 2a 0.051 0.000 0.139
As 2a 0.311 0.500 0.925
As 2a 0.814 0.000 0.429
As 2a 0.362 0.500 0.737
As 2a 0.982 0.500 0.597
As 2a 0.980 0.500 0.092
As 2a 0.646 0.500 0.261
Se 2a 0.149 0.000 0.760
Se 2a 0.859 0.000 0.236
Se 2a 0.695 0.500 0.071
Se 2a 0.031 0.500 0.905
Se 2a 0.187 0.000 0.569
Se 2a 0.024 0.500 0.401
Na has 6 As/Se at 2.97–3.09 Å; Zn has 3 or 4 As/Se at 2.40–2.76 Å.

The relaxation of S6 on the coarser k-mesh, printed by the script:
step   energy/eV  volume/Å³  force/(eV/Å)  pressure/GPa  cycles
   1  -312.01733    636.556         0.117        -0.422      12
   2  -312.01351    623.897        0.1224         0.431      15
   3   -312.0535    630.596        0.0172         0.106      12

VASP's OSZICAR for S6, on the final 6×3×2 k-mesh:
       N       E                     dE             d eps       ncg     rms          rms(c)
DAV:   1    -0.313084847310E+03   -0.31308E+03   -0.82242E+00 11460   0.250E+01    0.315E+00
DAV:   2    -0.312816946419E+03    0.26790E+00   -0.15591E+00 10815   0.231E+01    0.109E+00
DAV:   3    -0.312827825128E+03   -0.10879E-01   -0.36001E-01 12300   0.120E+01    0.487E-01
DAV:   4    -0.312824285699E+03    0.35394E-02   -0.57358E-02 12465   0.602E+00    0.204E-01
DAV:   5    -0.312824563292E+03   -0.27759E-03   -0.18259E-02 12465   0.159E+00    0.118E-01
DAV:   6    -0.312824164101E+03    0.39919E-03   -0.59060E-03 10680   0.187E+00    0.713E-02
DAV:   7    -0.312823693951E+03    0.47015E-03   -0.14446E-03 10470   0.747E-01    0.380E-02
DAV:   8    -0.312823578024E+03    0.11593E-03   -0.38252E-04 10575   0.444E-01    0.101E-02
DAV:   9    -0.312823564960E+03    0.13064E-04   -0.20838E-04  9210   0.134E-01    0.101E-02
DAV:  10    -0.312823531556E+03    0.33404E-04   -0.35014E-05  6645   0.100E-01    0.411E-03
DAV:  11    -0.312823513310E+03    0.18246E-04   -0.72295E-06  4920   0.491E-02    0.179E-03
DAV:  12    -0.312823512879E+03    0.43018E-06   -0.25199E-06  4800   0.260E-02
   1 F= -.31282351E+03 E0= -.31282351E+03  d E =-.642305E-31

S7, as DFT relaxed it:
Pm; a 10.092, b 4.115, c 10.098, α 90.0, β 91.4, γ 90.0
Na 1b 0.501 0.500 0.006
Na 1b 0.994 0.500 0.503
Na 1a 0.747 0.000 0.259
Na 1a 0.245 0.000 0.745
Zn 1a 0.110 0.000 0.220
Zn 1b 0.631 0.500 0.529
Zn 1a 0.907 0.000 0.766
Zn 1a 0.420 0.000 0.252
Zn 1a 0.581 0.000 0.742
Zn 1b 0.179 0.500 0.986
Zn 1b 0.868 0.500 0.980
Zn 1b 0.356 0.500 0.477
As 1b 0.534 0.500 0.306
As 1b 0.028 0.500 0.799
As 1b 0.458 0.500 0.706
As 1a 0.282 0.000 0.053
Se 1b 0.959 0.500 0.210
Se 1a 0.205 0.000 0.452
Se 1a 0.718 0.000 0.956
Se 1a 0.778 0.000 0.555
Na has 6 As/Se at 2.97–3.12 Å; Zn has 3 or 4 As/Se at 2.39–2.78 Å.

The relaxation of S7 on the coarser k-mesh, printed by the script:
step   energy/eV  volume/Å³  force/(eV/Å)  pressure/GPa  cycles
   1  -208.40506    423.708        0.0986        -0.541      13
   2  -208.40602    415.281        0.1253           0.3      12
   3  -208.41722    418.881        0.0308         0.105      14
   4  -208.41738    419.211         0.012         0.065      15

VASP's OSZICAR for S7, on the final 6×3×3 k-mesh:
       N       E                     dE             d eps       ncg     rms          rms(c)
DAV:   1    -0.208713299518E+03   -0.20871E+03   -0.50695E+00  7688   0.227E+01    0.245E+00
DAV:   2    -0.208556181556E+03    0.15712E+00   -0.89816E-01  7416   0.209E+01    0.901E-01
DAV:   3    -0.208560799978E+03   -0.46184E-02   -0.23687E-01  8024   0.113E+01    0.401E-01
DAV:   4    -0.208558874377E+03    0.19256E-02   -0.44953E-02  8512   0.663E+00    0.159E-01
DAV:   5    -0.208559222822E+03   -0.34845E-03   -0.12341E-02  8576   0.144E+00    0.861E-02
DAV:   6    -0.208558892909E+03    0.32991E-03   -0.21526E-03  7072   0.142E+00    0.462E-02
DAV:   7    -0.208558617389E+03    0.27552E-03   -0.52724E-04  7616   0.493E-01    0.203E-02
DAV:   8    -0.208558530644E+03    0.86745E-04   -0.11656E-04  6544   0.378E-01    0.775E-03
DAV:   9    -0.208558493940E+03    0.36704E-04   -0.77579E-05  5784   0.892E-02    0.652E-03
DAV:  10    -0.208558478925E+03    0.15015E-04   -0.18464E-05  4160   0.133E-01    0.216E-03
DAV:  11    -0.208558473790E+03    0.51351E-05   -0.34969E-06  3360   0.277E-02
   1 F= -.20855847E+03 E0= -.20855847E+03  d E =-.376839E-22

S8, as DFT relaxed it:
Cm; a 16.110, b 4.115, c 14.099, α 90.0, β 116.0, γ 90.0
Na 2a 0.757 0.500 0.130
Na 2a 0.259 0.500 0.875
Na 2a 0.257 0.000 0.620
Na 2a 0.754 0.000 0.371
Zn 2a 0.929 0.500 0.049
Zn 2a 0.084 0.500 0.952
Zn 2a 0.102 0.000 0.714
Zn 2a 0.949 0.000 0.304
Zn 2a 0.955 0.500 0.557
Zn 2a 0.094 0.500 0.457
Zn 2a 0.060 0.000 0.196
Zn 2a 0.956 0.000 0.801
As 2a 0.124 0.500 0.641
As 2a 0.127 0.000 0.896
As 2a 0.885 0.000 0.107
As 2a 0.123 0.000 0.388
Se 2a 0.886 0.500 0.360
Se 2a 0.392 0.000 0.855
Se 2a 0.621 0.000 0.140
Se 2a 0.886 0.000 0.605
Na has 6 As/Se at 2.98–3.07 Å; Zn has 3 or 4 As/Se at 2.40–2.78 Å.

The relaxation of S8 on the coarser k-mesh, printed by the script:
step   energy/eV  volume/Å³  force/(eV/Å)  pressure/GPa  cycles
   1  -208.38459    423.709        0.0963        -0.531      11
   2   -208.3842    415.281        0.1375         0.287      15
   3   -208.3961    418.798        0.0355         0.294      11
   4  -208.39583    419.981        0.0171         0.089      11

VASP's OSZICAR for S8, on the final 6×3×2 k-mesh:
       N       E                     dE             d eps       ncg     rms          rms(c)
DAV:   1    -0.208715221226E+03   -0.20872E+03   -0.52765E+00  7688   0.214E+01    0.255E+00
DAV:   2    -0.208549337185E+03    0.16588E+00   -0.10466E+00  7392   0.194E+01    0.839E-01
DAV:   3    -0.208552621593E+03   -0.32844E-02   -0.18212E-01  7984   0.108E+01    0.413E-01
DAV:   4    -0.208549569709E+03    0.30519E-02   -0.30109E-02  8104   0.596E+00    0.161E-01
DAV:   5    -0.208550082908E+03   -0.51320E-03   -0.93277E-03  8000   0.965E-01    0.900E-02
DAV:   6    -0.208549570979E+03    0.51193E-03   -0.15469E-03  7392   0.154E+00    0.409E-02
DAV:   7    -0.208549386969E+03    0.18401E-03   -0.49978E-04  7176   0.571E-01    0.207E-02
DAV:   8    -0.208549326958E+03    0.60011E-04   -0.88270E-05  6888   0.359E-01    0.814E-03
DAV:   9    -0.208549292007E+03    0.34951E-04   -0.84315E-05  5768   0.120E-01    0.593E-03
DAV:  10    -0.208549285611E+03    0.63957E-05   -0.19204E-05  4200   0.129E-01    0.202E-03
DAV:  11    -0.208549279231E+03    0.63801E-05   -0.53330E-06  3416   0.357E-02    0.144E-03
DAV:  12    -0.208549277601E+03    0.16299E-05   -0.16984E-06  3360   0.275E-02
   1 F= -.20854928E+03 E0= -.20854928E+03  d E =-.166500E-26

S12, as DFT relaxed it:
Cm; a 21.087, b 4.147, c 15.983, α 90.0, β 115.7, γ 90.0
Na 2a 0.497 0.500 0.000
Na 2a 0.831 0.000 0.499
Na 2a 0.164 0.500 0.999
Na 2a 0.996 0.500 0.498
Na 2a 0.833 0.500 0.001
Na 2a 0.163 0.000 0.498
Zn 2a 0.878 0.000 0.305
Zn 2a 0.774 0.500 0.160
Zn 2a 0.056 0.000 0.840
Zn 2a 0.951 0.500 0.695
Zn 2a 0.046 0.500 0.324
Zn 2a 0.949 0.000 0.193
Zn 2a 0.223 0.500 0.842
Zn 2a 0.118 0.000 0.695
Zn 2a 0.712 0.500 0.302
Zn 2a 0.614 0.000 0.173
Zn 2a 0.389 0.000 0.839
Zn 2a 0.284 0.500 0.695
As 2a 0.821 0.000 0.131
As 2a 0.009 0.500 0.865
As 2a 0.008 0.000 0.368
As 2a 0.176 0.000 0.865
As 2a 0.651 0.500 0.131
As 2a 0.343 0.500 0.865
Se 2a 0.842 0.500 0.371
Se 2a 0.985 0.000 0.628
Se 2a 0.987 0.500 0.133
Se 2a 0.151 0.500 0.627
Se 2a 0.176 0.500 0.365
Se 2a 0.817 0.500 0.627
Na has 6 As/Se at 2.99–3.08 Å; Zn has 3 or 4 As/Se at 2.38–2.76 Å.

The relaxation of S12 on the coarser k-mesh, printed by the script:
step   energy/eV  volume/Å³  force/(eV/Å)  pressure/GPa  cycles
   1  -311.99214    636.593        0.1208        -0.436      12
   2  -311.99391    623.931        0.1236           0.4      15
   3  -312.03292    629.659        0.0103         0.116      12

VASP's OSZICAR for S12, on the final 6×3×2 k-mesh:
       N       E                     dE             d eps       ncg     rms          rms(c)
DAV:   1    -0.313082095758E+03   -0.31308E+03   -0.84541E+00 11430   0.248E+01    0.324E+00
DAV:   2    -0.312804677463E+03    0.27742E+00   -0.17477E+00 10920   0.206E+01    0.990E-01
DAV:   3    -0.312810547172E+03   -0.58697E-02   -0.22574E-01 12045   0.110E+01    0.498E-01
DAV:   4    -0.312806030099E+03    0.45171E-02   -0.39535E-02 12105   0.505E+00    0.195E-01
DAV:   5    -0.312806470361E+03   -0.44026E-03   -0.11478E-02 12045   0.916E-01    0.106E-01
DAV:   6    -0.312805852759E+03    0.61760E-03   -0.26307E-03 10860   0.173E+00    0.536E-02
DAV:   7    -0.312805485683E+03    0.36708E-03   -0.61276E-04 11415   0.504E-01    0.265E-02
DAV:   8    -0.312805402192E+03    0.83491E-04   -0.15191E-04  9585   0.472E-01    0.764E-03
DAV:   9    -0.312805371810E+03    0.30381E-04   -0.13979E-04  9150   0.987E-02    0.846E-03
DAV:  10    -0.312805359651E+03    0.12160E-04   -0.22736E-05  6135   0.147E-01    0.263E-03
DAV:  11    -0.312805348994E+03    0.10657E-04   -0.49395E-06  4830   0.306E-02    0.107E-03
DAV:  12    -0.312805346288E+03    0.27062E-05   -0.42313E-06  4800   0.297E-02
   1 F= -.31280535E+03 E0= -.31280535E+03  d E =-.149196E-23

Na2Zn5As2Se3, as DFT relaxed it:
R3m; a 4.072, b 4.072, c 53.487, α 90.0, β 90.0, γ 120.0
Na 3a 0.000 0.000 0.132
Na 3a 0.667 0.333 0.329
Zn 3a 0.000 0.000 0.288
Zn 3a 0.333 0.667 0.244
Zn 3a 0.333 0.667 0.078
Zn 3a 0.667 0.333 0.039
Zn 3a 0.667 0.333 0.183
As 3a 0.333 0.667 0.032
As 3a 0.333 0.667 0.291
Se 3a 0.333 0.667 0.167
Se 3a 0.667 0.333 0.096
Se 3a 0.667 0.333 0.229
Na has 6 As/Se at 3.00–3.12 Å; Zn has 3 or 4 As/Se at 2.36–2.55 Å.

The relaxation of Na2Zn5As2Se3 on the coarser k-mesh, printed by the script:
step   energy/eV  volume/Å³  force/(eV/Å)  pressure/GPa  cycles
   1  -128.45043    259.011        0.1015        -0.516      12
   2  -128.45041    253.861        0.1141         0.397      15
   3   -128.4562    256.214        0.0333         0.107      13
   4  -128.45628    256.074        0.0186          0.11      16

VASP's OSZICAR for Na2Zn5As2Se3, on the final 7×7×2 k-mesh:
       N       E                     dE             d eps       ncg     rms          rms(c)
DAV:   1    -0.128613828255E+03   -0.12861E+03   -0.27684E+00  7504   0.210E+01    0.176E+00
DAV:   2    -0.128537354373E+03    0.76474E-01   -0.43814E-01  7472   0.176E+01    0.746E-01
DAV:   3    -0.128532228048E+03    0.51263E-02   -0.99238E-02  7936   0.671E+00    0.248E-01
DAV:   4    -0.128533124260E+03   -0.89621E-03   -0.28481E-02  7928   0.459E+00    0.119E-01
DAV:   5    -0.128533188571E+03   -0.64311E-04   -0.37628E-03  8624   0.118E+00    0.756E-02
DAV:   6    -0.128532920767E+03    0.26780E-03   -0.76859E-04  7840   0.508E-01    0.292E-02
DAV:   7    -0.128532790302E+03    0.13047E-03   -0.19948E-04  7296   0.356E-01    0.959E-03
DAV:   8    -0.128532759610E+03    0.30692E-04   -0.26788E-05  6176   0.123E-01    0.488E-03
DAV:   9    -0.128532749552E+03    0.10058E-04   -0.43045E-06  3736   0.422E-02    0.204E-03
DAV:  10    -0.128532742931E+03    0.66212E-05   -0.18518E-06  3424   0.332E-02    0.792E-04
DAV:  11    -0.128532741392E+03    0.15383E-05   -0.14427E-06  3328   0.224E-02 
   1 F= -.12853274E+03 E0= -.12853274E+03  d E =-.274111E-16

Na2Zn6As4Se, as DFT relaxed it:
R3m; a 4.112, b 4.112, c 54.038, α 90.0, β 90.0, γ 120.0
Na 3a 0.333 0.667 0.233
Na 3a 0.333 0.667 0.099
Zn 3a 0.667 0.333 0.278
Zn 3a 0.000 0.000 0.054
Zn 3a 0.000 0.000 0.313
Zn 3a 0.667 0.333 0.152
Zn 3a 0.000 0.000 0.191
Zn 3a 0.667 0.333 0.019
As 3a 0.000 0.000 0.268
As 3a 0.667 0.333 0.197
As 3a 0.667 0.333 0.064
As 3a 0.667 0.333 0.333
Se 3a 0.000 0.000 0.134
Na has 6 As/Se at 3.02–3.06 Å; Zn has 3 or 4 As/Se at 2.40–2.60 Å.

The relaxation of Na2Zn6As4Se on the coarser k-mesh, printed by the script:
step   energy/eV  volume/Å³  force/(eV/Å)  pressure/GPa  cycles
   1  -134.90076    267.274        0.1078        -0.762      12
   2  -134.90212    261.955        0.1607         0.061      15
   3  -134.90803    262.983        0.0688         0.363      13
   4  -134.90954    264.781        0.0543        -0.058      14
   5  -134.91096    263.801        0.0123         0.076      13

VASP's OSZICAR for Na2Zn6As4Se, on the final 7×7×2 k-mesh:
       N       E                     dE             d eps       ncg     rms          rms(c)
DAV:   1    -0.135138840469E+03   -0.13514E+03   -0.37655E+00  8896   0.231E+01    0.204E+00
DAV:   2    -0.135033858558E+03    0.10498E+00   -0.63754E-01  8880   0.182E+01    0.731E-01
DAV:   3    -0.135036393169E+03   -0.25346E-02   -0.97074E-02  9616   0.654E+00    0.300E-01
DAV:   4    -0.135036417961E+03   -0.24792E-04   -0.23723E-02  9080   0.459E+00    0.135E-01
DAV:   5    -0.135036444784E+03   -0.26824E-04   -0.44535E-03  9880   0.150E+00    0.797E-02
DAV:   6    -0.135036235363E+03    0.20942E-03   -0.98523E-04  9432   0.504E-01    0.353E-02
DAV:   7    -0.135036060530E+03    0.17483E-03   -0.23683E-04  8216   0.465E-01    0.102E-02
DAV:   8    -0.135036022753E+03    0.37777E-04   -0.52454E-05  7112   0.185E-01    0.548E-03
DAV:   9    -0.135036015727E+03    0.70261E-05   -0.14776E-05  5304   0.721E-02    0.307E-03
DAV:  10    -0.135036006351E+03    0.93756E-05   -0.41882E-06  4440   0.483E-02    0.151E-03
DAV:  11    -0.135036004658E+03    0.16931E-05   -0.14228E-06  3840   0.355E-02 
   1 F= -.13503600E+03 E0= -.13503600E+03  d E =-.235575E-22

Na2Zn3As2Se, as DFT relaxed it:
P-3m1; a 4.116, b 4.116, c 23.010, α 90.0, β 90.0, γ 120.0
Na 1a 0.000 0.000 0.000
Na 1b 0.000 0.000 0.500
Na 2c 0.000 0.000 0.186
Zn 2d 0.333 0.667 0.400
Zn 2d 0.667 0.333 0.907
Zn 2d 0.667 0.333 0.309
As 2d 0.333 0.667 0.584
As 2d 0.667 0.333 0.093
Se 2d 0.333 0.667 0.267
Na has 6 As/Se at 3.02–3.20 Å; Zn has 3 or 4 As/Se at 2.38–2.56 Å.

The relaxation of Na2Zn3As2Se on the coarser k-mesh, printed by the script:
step   energy/eV  volume/Å³  force/(eV/Å)  pressure/GPa  cycles
   1  -159.45622    342.467        0.1113        -0.678      12
   2  -159.46212    335.649        0.1241         0.049      14
   3  -159.46883    337.553        0.0161         0.101      13

VASP's OSZICAR for Na2Zn3As2Se, on the final 7×7×1 k-mesh:
       N       E                     dE             d eps       ncg     rms          rms(c)
DAV:   1    -0.159669053177E+03   -0.15967E+03   -0.35155E+00  2424   0.181E+01    0.177E+00
DAV:   2    -0.159601569847E+03    0.67483E-01   -0.49992E-01  2464   0.117E+01    0.828E-01
DAV:   3    -0.159590741758E+03    0.10828E-01   -0.10014E-01  2632   0.388E+00    0.249E-01
DAV:   4    -0.159591795240E+03   -0.10535E-02   -0.24559E-02  2904   0.186E+00    0.141E-01
DAV:   5    -0.159591419635E+03    0.37561E-03   -0.16511E-03  2744   0.534E-01    0.919E-02
DAV:   6    -0.159590784409E+03    0.63523E-03   -0.69583E-04  2696   0.394E-01    0.252E-02
DAV:   7    -0.159590618563E+03    0.16585E-03   -0.15891E-04  2504   0.249E-01    0.113E-02
DAV:   8    -0.159590583722E+03    0.34841E-04   -0.27912E-05  2128   0.691E-02    0.633E-03
DAV:   9    -0.159590559542E+03    0.24180E-04   -0.61457E-06  1352   0.606E-02    0.234E-03
DAV:  10    -0.159590553319E+03    0.62229E-05   -0.24079E-06  1176   0.201E-02    0.812E-04
DAV:  11    -0.159590550941E+03    0.23775E-05   -0.14710E-06  1120   0.164E-02 
   1 F= -.15959055E+03 E0= -.15959055E+03  d E =-.507921E-27

Na4Zn5As2Se4, as DFT relaxed it:
R3; a 7.207, b 7.207, c 21.494, α 90.0, β 90.0, γ 120.0
Na 9b 0.003 0.666 0.665
Na 3a 0.667 0.333 0.451
Zn 9b 0.323 0.990 0.548
Zn 3a 0.000 0.000 0.463
Zn 3a 0.333 0.667 0.462
As 3a 0.000 0.000 0.579
As 3a 0.333 0.667 0.579
Se 9b 0.303 0.970 0.419
Se 3a 0.667 0.333 0.578
Na has 4 or 6 As/Se at 2.71–3.13 Å; Zn has 4 As/Se at 2.45–2.78 Å.

The relaxation of Na4Zn5As2Se4 on the coarser k-mesh, printed by the script:
step   energy/eV  volume/Å³  force/(eV/Å)  pressure/GPa  cycles
   1  -153.08211    325.816        0.0787        -0.444      13
   2  -153.08323    319.338        0.0882         0.399      12
   3  -153.08905    322.329        0.0049         0.059      13

VASP's OSZICAR for Na4Zn5As2Se4, on the final 4×4×3 k-mesh:
       N       E                     dE             d eps       ncg     rms          rms(c)
DAV:   1    -0.153185277993E+03   -0.15319E+03   -0.33699E+00  5360   0.142E+01    0.176E+00
DAV:   2    -0.153113019272E+03    0.72259E-01   -0.43954E-01  5912   0.117E+01    0.669E-01
DAV:   3    -0.153106317584E+03    0.67017E-02   -0.51973E-02  6464   0.536E+00    0.267E-01
DAV:   4    -0.153106461041E+03   -0.14346E-03   -0.15280E-02  7000   0.254E+00    0.125E-01
DAV:   5    -0.153106274591E+03    0.18645E-03   -0.20019E-03  5760   0.763E-01    0.728E-02
DAV:   6    -0.153105741854E+03    0.53274E-03   -0.65917E-04  6144   0.611E-01    0.191E-02
DAV:   7    -0.153105644905E+03    0.96949E-04   -0.87983E-05  5728   0.322E-01    0.113E-02
DAV:   8    -0.153105605129E+03    0.39775E-04   -0.20592E-05  4064   0.164E-01    0.326E-03
DAV:   9    -0.153105591282E+03    0.13847E-04   -0.67040E-06  2792   0.804E-02    0.164E-03
DAV:  10    -0.153105587440E+03    0.38421E-05   -0.44140E-06  2728   0.353E-02 
   1 F= -.15310559E+03 E0= -.15310559E+03  d E =-.605299E-31

NaZn3AsSe2, as DFT relaxed it:
R3m; a 4.066, b 4.066, c 63.231, α 90.0, β 90.0, γ 120.0
Na 3a 0.000 0.000 0.299
Na 3a 0.333 0.667 0.080
Zn 3a 0.000 0.000 0.115
Zn 3a 0.667 0.333 0.152
Zn 3a 0.333 0.667 0.255
Zn 3a 0.000 0.000 0.204
Zn 3a 0.000 0.000 0.011
Zn 3a 0.667 0.333 0.044
As 3a 0.667 0.333 0.112
As 3a 0.000 0.000 0.050
Se 3a 0.667 0.333 0.269
Se 3a 0.000 0.000 0.166
Se 3a 0.333 0.667 0.216
Se 3a 0.333 0.667 0.329
Na has 6 As/Se at 3.01–3.09 Å; Zn has 3 or 4 As/Se at 2.36–2.55 Å.

The relaxation of NaZn3AsSe2 on the coarser k-mesh, printed by the script:
step   energy/eV  volume/Å³  force/(eV/Å)  pressure/GPa  cycles
   1  -152.72893     304.33        0.1005        -0.384      10
   2   -152.7255    298.281        0.1117         0.555      15
   3  -152.73427    301.774        0.0146         0.108      15

VASP's OSZICAR for NaZn3AsSe2, on the final 7×7×1 k-mesh:
       N       E                     dE             d eps       ncg     rms          rms(c)
DAV:   1    -0.152903763170E+03   -0.15290E+03   -0.30904E+00  4336   0.169E+01    0.189E+00
DAV:   2    -0.152818549655E+03    0.85214E-01   -0.53201E-01  4288   0.154E+01    0.746E-01
DAV:   3    -0.152813660433E+03    0.48892E-02   -0.93472E-02  4624   0.857E+00    0.305E-01
DAV:   4    -0.152813665346E+03   -0.49135E-05   -0.24830E-02  4856   0.452E+00    0.132E-01
DAV:   5    -0.152813908379E+03   -0.24303E-03   -0.45932E-03  4376   0.942E-01    0.768E-02
DAV:   6    -0.152813658031E+03    0.25035E-03   -0.92119E-04  4312   0.651E-01    0.328E-02
DAV:   7    -0.152813505266E+03    0.15276E-03   -0.19234E-04  3960   0.405E-01    0.146E-02
DAV:   8    -0.152813463994E+03    0.41272E-04   -0.60873E-05  3720   0.170E-01    0.663E-03
DAV:   9    -0.152813441249E+03    0.22745E-04   -0.77919E-06  2600   0.691E-02    0.238E-03
DAV:  10    -0.152813438323E+03    0.29258E-05   -0.25183E-06  2064   0.456E-02 
   1 F= -.15281344E+03 E0= -.15281344E+03  d E =-.401107E-14

Na2ZnSe2, as DFT relaxed it:
Cmc21; a 4.106, b 15.754, c 6.962, α 90.0, β 90.0, γ 90.0
Na 4a 0.000 0.537 0.735
Na 4a 0.500 0.801 0.548
Zn 4a 0.500 0.589 0.383
Se 4a 0.000 0.670 0.464
Se 4a 0.000 0.941 0.527
Na has 5 Se at 2.82–3.02 Å; Zn has 4 Se at 2.48–2.54 Å.

The relaxation of Na2ZnSe2 on the coarser k-mesh, printed by the script:
step  energy/eV  volume/Å³  force/(eV/Å)  pressure/GPa  cycles
   1  -97.86276    227.609        0.0473        -0.185      11
   2  -97.86332    223.084         0.044         0.461      13
   3  -97.86755    225.164        0.0124         0.046      11

VASP's OSZICAR for Na2ZnSe2, on the final 6×4×3 k-mesh:
       N       E                     dE             d eps       ncg     rms          rms(c)
DAV:   1    -0.979590994301E+02   -0.97959E+02   -0.16751E+00  4488   0.141E+01    0.134E+00
DAV:   2    -0.979104939258E+02    0.48606E-01   -0.32378E-01  4952   0.126E+01    0.400E-01
DAV:   3    -0.979068704672E+02    0.36235E-02   -0.19664E-02  5112   0.295E+00    0.209E-01
DAV:   4    -0.979058636653E+02    0.10068E-02   -0.75729E-03  4656   0.644E-01    0.776E-02
DAV:   5    -0.979055716070E+02    0.29206E-03   -0.64916E-04  4656   0.324E-01    0.393E-02
DAV:   6    -0.979050367752E+02    0.53483E-03   -0.21597E-04  4712   0.137E-01    0.924E-03
DAV:   7    -0.979050974252E+02   -0.60650E-04   -0.99377E-06  3512   0.308E-02    0.364E-03
DAV:   8    -0.979050729790E+02    0.24446E-04   -0.20051E-06  2456   0.276E-02    0.136E-03
DAV:   9    -0.979050813777E+02   -0.83987E-05   -0.14261E-06  2144   0.282E-02    0.907E-04
DAV:  10    -0.979050785001E+02    0.28776E-05   -0.89922E-07  2136   0.209E-02
   1 F= -.97905079E+02 E0= -.97905079E+02  d E =-.441108E-26

Na6ZnSe4, as DFT relaxed it:
P63mc; a 9.242, b 9.242, c 7.050, α 90.0, β 90.0, γ 120.0
Na 6c 0.851 0.703 0.542
Na 6c 0.473 0.946 0.365
Zn 2b 0.667 0.333 0.246
Se 2b 0.667 0.333 0.598
Se 6c 0.813 0.627 0.138
Na has 4 or 5 Se at 2.82–3.23 Å; Zn has 4 Se at 2.47–2.48 Å.

The relaxation of Na6ZnSe4 on the coarser k-mesh, printed by the script:
step   energy/eV  volume/Å³  force/(eV/Å)  pressure/GPa  cycles
   1  -196.17528    536.176        0.0334         -0.68      12
   2  -196.20674    525.521        0.0316        -0.122      10
   3  -196.21022    521.489         0.005         0.094      11

VASP's OSZICAR for Na6ZnSe4, on the final 4×3×3 k-mesh:
       N       E                     dE             d eps       ncg     rms          rms(c)
DAV:   1    -0.196353721220E+03   -0.19635E+03   -0.39174E+00  2640   0.121E+01    0.172E+00
DAV:   2    -0.196264168238E+03    0.89553E-01   -0.55104E-01  2730   0.979E+00    0.625E-01
DAV:   3    -0.196247789889E+03    0.16378E-01   -0.68812E-02  2925   0.298E+00    0.258E-01
DAV:   4    -0.196245582474E+03    0.22074E-02   -0.17799E-02  2715   0.779E-01    0.123E-01
DAV:   5    -0.196244380138E+03    0.12023E-02   -0.19493E-03  2820   0.333E-01    0.559E-02
DAV:   6    -0.196242835189E+03    0.15449E-02   -0.62769E-04  2775   0.179E-01    0.166E-02
DAV:   7    -0.196242924895E+03   -0.89707E-04   -0.74407E-05  2580   0.861E-02    0.753E-03
DAV:   8    -0.196242902959E+03    0.21936E-04   -0.76408E-06  1545   0.187E-02    0.345E-03
DAV:   9    -0.196242915605E+03   -0.12646E-04   -0.58478E-06  1590   0.152E-02    0.162E-03
DAV:  10    -0.196242927193E+03   -0.11588E-04   -0.16862E-06  1320   0.158E-02    0.904E-04
DAV:  11    -0.196242917401E+03    0.97916E-05   -0.58117E-07  1305   0.115E-02    0.258E-04
DAV:  12    -0.196242917357E+03    0.44221E-07   -0.28900E-07  1305   0.593E-03 
   1 F= -.19624292E+03 E0= -.19624292E+03  d E =-.711449E-23

NaZnAs, as DFT relaxed it:
P4/nmm (origin choice 1); a 4.132, b 4.132, c 6.959, α 90.0, β 90.0, γ 90.0
Na 2c 0.000 0.500 0.649
Zn 2a 0.500 0.500 0.000
As 2c 0.500 0.000 0.781
Na has 5 As at 2.99–3.06 Å; Zn has 4 As at 2.57 Å.

The relaxation of NaZnAs on the coarser k-mesh, printed by the script:
step  energy/eV  volume/Å³  force/(eV/Å)  pressure/GPa  cycles
   1  -55.24277    120.139        0.0225        -0.356      11
   2  -55.24332    117.752        0.0184         0.599      13
   3  -55.24612    118.796        0.0126         0.108      14

VASP's OSZICAR for NaZnAs, on the final 6×6×4 k-mesh:
       N       E                     dE             d eps       ncg     rms          rms(c)
DAV:   1    -0.554187079235E+02   -0.55419E+02   -0.18649E+00  4016   0.186E+01    0.152E+00
DAV:   2    -0.553659334357E+02    0.52774E-01   -0.37679E-01  3992   0.156E+01    0.470E-01
DAV:   3    -0.553654176043E+02    0.51583E-03   -0.21990E-02  4552   0.339E+00    0.247E-01
DAV:   4    -0.553647422440E+02    0.67536E-03   -0.49799E-03  3848   0.659E-01    0.753E-02
DAV:   5    -0.553645667202E+02    0.17552E-03   -0.56799E-04  4128   0.345E-01    0.395E-02
DAV:   6    -0.553643322234E+02    0.23450E-03   -0.87656E-05  4464   0.101E-01    0.132E-02
DAV:   7    -0.553642718846E+02    0.60339E-04   -0.11179E-05  3696   0.392E-02    0.454E-03
DAV:   8    -0.553642503615E+02    0.21523E-04   -0.89944E-07  2320   0.149E-02    0.101E-03
DAV:   9    -0.553642460849E+02    0.42766E-05   -0.54861E-07  2112   0.133E-02    0.484E-04
DAV:  10    -0.553642448341E+02    0.12507E-05   -0.33343E-07  2056   0.131E-02 
   1 F= -.55364245E+02 E0= -.55364245E+02  d E =-.104375E-25

Na2Zn7As4Se2, as DFT relaxed it:
P1; a 7.070, b 8.245, c 11.572, α 110.8, β 101.7, γ 90.1
Na 0.252 0.756 0.753
Na 0.743 0.502 0.746
Na 0.245 0.249 0.748
Na 0.746 0.003 0.751
Zn 0.441 0.049 0.333
Zn 0.324 0.871 0.488
Zn 0.540 0.687 0.166
Zn 0.650 0.876 0.000
Zn 0.823 0.106 0.496
Zn 0.165 0.614 0.990
Zn 0.072 0.964 0.183
Zn 0.935 0.282 0.325
Zn 0.348 0.378 0.492
Zn 0.566 0.212 0.169
Zn 0.650 0.362 0.971
Zn 0.812 0.637 0.483
Zn 0.167 0.142 0.997
Zn 0.033 0.477 0.163
As 0.518 0.160 0.568
As 0.474 0.594 0.929
As 0.250 0.750 0.254
As 0.753 0.987 0.254
As 0.969 0.343 0.925
As 0.473 0.090 0.932
As 0.247 0.264 0.251
As 0.749 0.501 0.256
Se 0.025 0.910 0.578
Se 0.975 0.849 0.938
Se 0.522 0.670 0.576
Se 0.019 0.410 0.564
Na has 6 As/Se at 2.97–3.13 Å; Zn has 3 or 4 As/Se at 2.41–2.79 Å.

The relaxation of Na2Zn7As4Se2 on the coarser k-mesh, printed by the script:
step   energy/eV  volume/Å³  force/(eV/Å)  pressure/GPa  cycles
   1   -318.0425    623.416        0.1034        -0.661      12
   2  -318.05067    611.024        0.1117         0.253      16
   3  -318.07224     615.64        0.0153         0.101      14

VASP's OSZICAR for Na2Zn7As4Se2, on the final 4×3×2 k-mesh:
       N       E                     dE             d eps       ncg     rms          rms(c)
DAV:   1    -0.318716631982E+03   -0.31872E+03   -0.90659E+00  8670   0.241E+01    0.336E+00
DAV:   2    -0.318423123683E+03    0.29351E+00   -0.18755E+00  7980   0.210E+01    0.105E+00
DAV:   3    -0.318432100679E+03   -0.89770E-02   -0.25654E-01  8865   0.108E+01    0.520E-01
DAV:   4    -0.318428462113E+03    0.36386E-02   -0.51542E-02  9225   0.623E+00    0.205E-01
DAV:   5    -0.318429461394E+03   -0.99928E-03   -0.14317E-02  8775   0.115E+00    0.123E-01
DAV:   6    -0.318428753699E+03    0.70769E-03   -0.14175E-03  9765   0.948E-01    0.334E-02
DAV:   7    -0.318428635978E+03    0.11772E-03   -0.11691E-03  8655   0.418E-01    0.221E-02
DAV:   8    -0.318428573108E+03    0.62871E-04   -0.76666E-05  6810   0.180E-01    0.115E-02
DAV:   9    -0.318428524926E+03    0.48181E-04   -0.54796E-05  6810   0.101E-01    0.464E-03
DAV:  10    -0.318428505601E+03    0.19325E-04   -0.20558E-05  4620   0.738E-02    0.331E-03
DAV:  11    -0.318428501469E+03    0.41322E-05   -0.35124E-06  3570   0.388E-02
   1 F= -.31842850E+03 E0= -.31842850E+03  d E =-.174789E-26

Na3Zn2AsSe2, as DFT relaxed it:
P21/m; a 7.142, b 4.162, c 11.592, α 90.0, β 91.6, γ 90.0
Na 2e 0.301 0.250 0.567
Na 2e 0.002 0.750 0.218
Na 2e 0.478 0.250 0.881
Zn 2e 0.636 0.750 0.728
Zn 2e 0.150 0.750 0.958
As 2e 0.789 0.750 0.927
Se 2e 0.279 0.750 0.754
Se 2e 0.293 0.750 0.383
Na has 5 As/Se at 2.79–3.09 Å; Zn has 4 As/Se at 2.50–2.59 Å.

The relaxation of Na3Zn2AsSe2 on the coarser k-mesh, printed by the script:
step   energy/eV  volume/Å³  force/(eV/Å)  pressure/GPa  cycles
   1  -153.14002    348.848        0.0751        -0.385       9
   2  -153.14486    341.908        0.0641         0.248      12
   3  -153.15173     344.46        0.0094         0.048      12

VASP's OSZICAR for Na3Zn2AsSe2, on the final 6×3×2 k-mesh:
       N       E                     dE             d eps       ncg     rms          rms(c)
DAV:   1    -0.153369237679E+03   -0.15337E+03   -0.37074E+00  4320   0.207E+01    0.206E+00
DAV:   2    -0.153247151366E+03    0.12209E+00   -0.71939E-01  4640   0.141E+01    0.766E-01
DAV:   3    -0.153230256837E+03    0.16895E-01   -0.77417E-02  4856   0.501E+00    0.279E-01
DAV:   4    -0.153229985622E+03    0.27122E-03   -0.30461E-02  5320   0.318E+00    0.145E-01
DAV:   5    -0.153229614897E+03    0.37073E-03   -0.36716E-03  4976   0.580E-01    0.900E-02
DAV:   6    -0.153228602902E+03    0.10120E-02   -0.97853E-04  4464   0.340E-01    0.234E-02
DAV:   7    -0.153228468298E+03    0.13460E-03   -0.10100E-04  4888   0.112E-01    0.156E-02
DAV:   8    -0.153228437814E+03    0.30484E-04   -0.32669E-05  3608   0.455E-02    0.507E-03
DAV:   9    -0.153228431104E+03    0.67096E-05   -0.35906E-06  2272   0.526E-02    0.230E-03
DAV:  10    -0.153228432046E+03   -0.94185E-06   -0.32740E-06  2224   0.423E-02
   1 F= -.15322843E+03 E0= -.15322843E+03  d E =-.447979E-25

Na5Zn5As3Se3, as DFT relaxed it:
P1; a 7.191, b 7.477, c 12.583, α 90.0, β 90.0, γ 91.0
Na 0.529 0.239 0.169
Na 0.976 0.205 0.672
Na 0.986 0.779 0.645
Na 0.546 0.777 0.802
Na 0.522 0.225 0.844
Na 0.022 0.228 0.336
Na 0.473 0.205 0.511
Na 0.488 0.779 0.536
Na 0.045 0.779 0.380
Na 0.029 0.239 0.012
Zn 0.168 0.874 0.854
Zn 0.205 0.855 0.164
Zn 0.851 0.506 0.838
Zn 0.840 0.460 0.504
Zn 0.348 0.541 0.009
Zn 0.705 0.855 0.018
Zn 0.668 0.877 0.328
Zn 0.340 0.464 0.677
Zn 0.351 0.507 0.344
Zn 0.848 0.542 0.172
As 0.678 0.487 0.672
As 0.183 0.536 0.842
As 0.182 0.523 0.176
As 0.178 0.487 0.509
As 0.682 0.523 0.005
As 0.683 0.539 0.340
Se 0.854 0.997 0.861
Se 0.354 0.999 0.320
Se 0.367 0.984 0.008
Se 0.310 0.014 0.693
Se 0.810 0.018 0.488
Se 0.867 0.984 0.173
Na has 5 or 6 As/Se at 2.83–3.40 Å; Zn has 3 or 4 As/Se at 2.39–2.64 Å.

The relaxation of Na5Zn5As3Se3 on the coarser k-mesh, printed by the script:
step   energy/eV  volume/Å³  force/(eV/Å)  pressure/GPa  cycles
   1  -311.87399    689.976        0.1759        -0.554      13
   2  -311.90054    677.547        0.1766        -0.034      13
   3   -311.9312    675.484        0.0506         0.086      13
   4  -311.93403    675.843        0.0177         0.106      12
   5  -312.62031    675.843        0.1236         0.048      12
   6  -312.60611    687.685        0.1413        -0.386      11
   7  -312.64138    676.468         0.027         0.061      13

VASP's OSZICAR for Na5Zn5As3Se3, on the final 3×3×2 k-mesh:
       N       E                     dE             d eps       ncg     rms          rms(c)
DAV:   1    -0.312966049307E+03   -0.31297E+03   -0.94547E+00  5460   0.265E+01    0.335E+00
DAV:   2    -0.312646663864E+03    0.31939E+00   -0.20732E+00  5415   0.217E+01    0.102E+00
DAV:   3    -0.312647078879E+03   -0.41501E-03   -0.24068E-01  5985   0.921E+00    0.457E-01
DAV:   4    -0.312642972699E+03    0.41062E-02   -0.42907E-02  5550   0.444E+00    0.188E-01
DAV:   5    -0.312642967378E+03    0.53211E-05   -0.11253E-02  5985   0.946E-01    0.110E-01
DAV:   6    -0.312641816631E+03    0.11507E-02   -0.13046E-03  5775   0.734E-01    0.346E-02
DAV:   7    -0.312641492565E+03    0.32407E-03   -0.48047E-04  4845   0.427E-01    0.148E-02
DAV:   8    -0.312641456905E+03    0.35661E-04   -0.96812E-05  4410   0.135E-01    0.816E-03
DAV:   9    -0.312641417978E+03    0.38927E-04   -0.49395E-05  3810   0.113E-01    0.444E-03
DAV:  10    -0.312641402574E+03    0.15404E-04   -0.72433E-06  2400   0.571E-02    0.221E-03
DAV:  11    -0.312641394061E+03    0.85129E-05   -0.22303E-06  2400   0.260E-02
   1 F= -.31264139E+03 E0= -.31264139E+03  d E =-.181617E-29

Na4ZnSe3, as DFT relaxed it:
Cc; a 14.311, b 6.924, c 9.493, α 90.0, β 115.6, γ 90.0
Na 4a 0.525 0.724 0.407
Na 4a 0.876 0.721 0.156
Na 4a 0.608 0.161 0.634
Na 4a 0.718 0.279 0.265
Zn 4a 0.871 0.167 0.015
Se 4a 0.525 0.487 0.164
Se 4a 0.891 0.525 0.424
Se 4a 0.710 0.970 0.479
Na has 4 Se at 2.78–3.18 Å; Zn has 3 Se at 2.36–2.40 Å.

The relaxation of Na4ZnSe3 on the coarser k-mesh, printed by the script:
step   energy/eV  volume/Å³  force/(eV/Å)  pressure/GPa  cycles
   1  -145.73324    430.391        0.1651        -0.059      10
   2  -145.74126    421.832        0.1631         0.327      11
   3  -145.82311    421.759        0.0951          0.26      12
   4   -145.8621    424.378        0.0413          0.11      12
   5  -145.86548    423.539        0.0333         0.091      11
   6  -145.86743    424.245        0.0159         0.021      11

VASP's OSZICAR for Na4ZnSe3, on the final 4×4×3 k-mesh:
       N       E                     dE             d eps       ncg     rms          rms(c)
DAV:   1    -0.145941105998E+03   -0.14594E+03   -0.27286E+00  3784   0.132E+01    0.149E+00
DAV:   2    -0.145882240706E+03    0.58865E-01   -0.43894E-01  4312   0.112E+01    0.480E-01
DAV:   3    -0.145875560695E+03    0.66800E-02   -0.33956E-02  4408   0.275E+00    0.224E-01
DAV:   4    -0.145873760166E+03    0.18005E-02   -0.75623E-03  3672   0.608E-01    0.840E-02
DAV:   5    -0.145872864215E+03    0.89595E-03   -0.97414E-04  4184   0.401E-01    0.291E-02
DAV:   6    -0.145872229485E+03    0.63473E-03   -0.16972E-04  4160   0.177E-01    0.658E-03
DAV:   7    -0.145872276781E+03   -0.47296E-04   -0.98685E-06  2488   0.278E-02    0.313E-03
DAV:   8    -0.145872213684E+03    0.63097E-04   -0.29272E-06  2088   0.269E-02    0.112E-03
DAV:   9    -0.145872218498E+03   -0.48144E-05   -0.22980E-06  1768   0.270E-02    0.901E-04
DAV:  10    -0.145872218963E+03   -0.46502E-06   -0.13474E-06  1768   0.172E-02
   1 F= -.14587222E+03 E0= -.14587222E+03  d E =-.686887E-16
